# Powder patterns and thermal motion: MnAsTe4F, polymorph S49

DFT here is VASP in r²SCAN+rVV10.

The nominal charges in MnAsTe4F are Mn +4, As +5, Te -2 and F -1.

Conventional cell of polymorph S49 in DFT, without thermal expansion
| Space group | a (Å) | b | c | α (°) | β | γ |
| --- | --- | --- | --- | --- | --- | --- |
| P1 | 4.077 | 13.899 | 20.698 | 71.7 | 89.9 | 89.8 |

Its highest X-ray peaks from 2θ = 3.1° to 70°, simulated for a wavelength of 1.5406 Å and lines 0.12° wide, each given by the reflection that adds the most at its top, and how far the learned potential's own cell would shift that
| h k l | d (Å) | 2θ (°) | Peak's height (highest = 100) | Shift in 2θ (°) |
| --- | --- | --- | --- | --- |
| 0 1 −4 | 4.192 | 21.18 | 25 | 0.13 |
| 0 3 −3 | 3.213 | 27.74 | 38 | 0.10 |
| 1 2 4 | 3.088 | 28.89 | 64 | 0.26 |
| 0 2 −5 | 2.988 | 29.88 | 46 | 0.17 |
| 1 1 5 | 2.907 | 30.73 | 100 | 0.29 |
| 2 0 0 | 2.039 | 44.40 | 59 | 0.50 |

Limits and warnings
Texture, absorption, anomalous scattering and diffuse scattering are left out.
No thermal factors or expansion could be calculated for S49, since too many of its interpolated phonons in the learned potential are imaginary.
The neutron pattern is the nuclei's alone, with no magnetic lines.
Fluorescence from Mn would raise the background at this wavelength (copper Kα₁).
